# Searches of neighbouring compositions: Ce2CuSi3S9F

DFT here is VASP in r²SCAN+rVV10. “The potential” is a learned interatomic potential.

Ce2CuSi4S11F, as DFT relaxed it:
P1; a 6.827, b 7.109, c 8.986, α 91.2, β 106.3, γ 91.0
Ce 0.715 0.252 0.498
Ce 0.253 0.756 0.510
Si 0.218 0.174 0.735
Si 0.758 0.824 0.236
Si 0.165 0.413 0.081
Si 0.800 0.594 0.905
Cu 0.217 0.952 0.127
S 0.006 0.015 0.285
S 0.849 0.327 0.012
S 0.475 0.073 0.676
S 0.329 0.202 0.992
S 0.985 0.966 0.671
S 0.119 0.686 0.972
S 0.522 0.921 0.323
S 0.611 0.768 0.999
S 0.330 0.438 0.315
S 0.638 0.580 0.669
S 0.099 0.428 0.639
F 0.853 0.633 0.327
Ce has 6 or 8 S/F at 2.83–3.05 Å; Cu has 4 S at 2.30–2.41 Å; Si has 4 S/F at 1.65–2.22 Å.

The relaxation of Ce2CuSi4S11F on the coarser k-mesh, printed by the script:
step   energy/eV  volume/Å³  force/(eV/Å)  pressure/GPa  cycles
   1  -220.24746    406.156        0.3483         0.554     124
   2   -220.2875    414.329        0.3395        -0.164      80
   3  -220.29026    420.068        0.0491         -0.93      69
   4  -220.29892    418.864        0.0188        -0.903      17
   5  -220.30226    418.297        0.0122        -0.788      19

VASP's OSZICAR for Ce2CuSi4S11F, on the final 4×3×3 k-mesh:
DAV:   6    -0.252196927624E+03   -0.52657E-01   -0.52300E-01 11793   0.314E+00    0.386E+01
DAV:   7    -0.220843271050E+03    0.31354E+02   -0.10325E+01  9741   0.178E+01    0.331E+01
DAV:   8    -0.220595128380E+03    0.24814E+00   -0.13524E+00 10128   0.567E+00    0.332E+01
DAV:   9    -0.220302392735E+03    0.29274E+00   -0.41379E-01 10236   0.265E+00    0.307E+01
DAV:  10    -0.219631435280E+03    0.67096E+00   -0.10531E+01  9912   0.189E+01    0.168E+01
DAV:  11    -0.219938106030E+03   -0.30667E+00   -0.17500E+00  8859   0.574E+00    0.168E+01
DAV:  12    -0.220043900008E+03   -0.10579E+00   -0.20004E-01 10695   0.279E+00    0.142E+01
DAV:  13    -0.220029002495E+03    0.14898E-01   -0.71434E-01 10614   0.966E+00    0.922E+00
DAV:  14    -0.220088705371E+03   -0.59703E-01   -0.43998E-01 11010   0.378E+00    0.381E+00
DAV:  15    -0.220114938873E+03   -0.26234E-01   -0.59165E-02 10074   0.195E+00    0.334E+00
DAV:  16    -0.220109303195E+03    0.56357E-02   -0.91726E-03  7860   0.481E-01    0.346E+00
DAV:  17    -0.220104963475E+03    0.43397E-02   -0.68727E-04 11892   0.144E-01    0.362E+00
DAV:  18    -0.220084680128E+03    0.20283E-01   -0.25130E-03 10929   0.578E-01    0.347E+00
DAV:  19    -0.220099348360E+03   -0.14668E-01   -0.12336E-03 10227   0.343E-01    0.360E+00
DAV:  20    -0.220063862062E+03    0.35486E-01   -0.13012E-02  9939   0.750E-01    0.320E+00
DAV:  21    -0.220117347761E+03   -0.53486E-01   -0.18965E-02 10317   0.118E+00    0.364E+00
DAV:  22    -0.220121711162E+03   -0.43634E-02   -0.22841E-02 11424   0.129E+00    0.345E+00
DAV:  23    -0.220138470470E+03   -0.16759E-01   -0.25594E-02 11478   0.126E+00    0.334E+00
DAV:  24    -0.220166357608E+03   -0.27887E-01   -0.70182E-02 10938   0.178E+00    0.446E+00
DAV:  25    -0.220158984569E+03    0.73730E-02   -0.11897E-01 10821   0.243E+00    0.645E+00
DAV:  26    -0.220221590812E+03   -0.62606E-01   -0.49195E-02 10587   0.157E+00    0.614E+00
DAV:  27    -0.220239035040E+03   -0.17444E-01   -0.13870E-02 10794   0.673E-01    0.594E+00
DAV:  28    -0.220238528222E+03    0.50682E-03   -0.10999E-02 11784   0.913E-01    0.593E+00
DAV:  29    -0.220228611680E+03    0.99165E-02   -0.18445E-02 10353   0.106E+00    0.577E+00
DAV:  30    -0.220233252627E+03   -0.46409E-02   -0.11774E-02 10704   0.886E-01    0.493E+00
DAV:  31    -0.220233499286E+03   -0.24666E-03   -0.61792E-03 10407   0.440E-01    0.419E+00
DAV:  32    -0.220230414189E+03    0.30851E-02   -0.14147E-02 10227   0.760E-01    0.268E+00
DAV:  33    -0.220230225780E+03    0.18841E-03   -0.58824E-03  9408   0.436E-01    0.225E+00
DAV:  34    -0.220230354912E+03   -0.12913E-03   -0.11151E-03 11244   0.331E-01    0.210E+00
DAV:  35    -0.220230699415E+03   -0.34450E-03   -0.67735E-04 10893   0.200E-01    0.220E+00
DAV:  36    -0.220232790618E+03   -0.20912E-02   -0.27415E-03 11001   0.431E-01    0.199E+00
DAV:  37    -0.220233167597E+03   -0.37698E-03   -0.10378E-03 10875   0.195E-01    0.197E+00
DAV:  38    -0.220233609359E+03   -0.44176E-03   -0.21923E-04  9957   0.827E-02    0.187E+00
DAV:  39    -0.220234688019E+03   -0.10787E-02   -0.15596E-03 10299   0.370E-01    0.144E+00
DAV:  40    -0.220235064381E+03   -0.37636E-03   -0.67889E-04 10794   0.178E-01    0.127E+00
DAV:  41    -0.220235456946E+03   -0.39256E-03   -0.90431E-05 10074   0.876E-02    0.119E+00
DAV:  42    -0.220237354005E+03   -0.18971E-02   -0.20345E-03 10686   0.497E-01    0.509E-01
DAV:  43    -0.220237970398E+03   -0.61639E-03   -0.47165E-04  8940   0.112E-01    0.462E-01
DAV:  44    -0.220238692209E+03   -0.72181E-03   -0.20465E-04 11127   0.137E-01    0.488E-01
DAV:  45    -0.220239086528E+03   -0.39432E-03   -0.96375E-05  9570   0.579E-02    0.470E-01
DAV:  46    -0.220239248408E+03   -0.16188E-03   -0.14507E-05  7257   0.405E-02    0.460E-01
DAV:  47    -0.220240193402E+03   -0.94499E-03   -0.20661E-04  9876   0.153E-01    0.367E-01
DAV:  48    -0.220240552947E+03   -0.35954E-03   -0.79256E-05  8679   0.501E-02    0.332E-01
DAV:  49    -0.220240903778E+03   -0.35083E-03   -0.21621E-05  6996   0.399E-02    0.318E-01
DAV:  50    -0.220241304386E+03   -0.40061E-03   -0.34134E-05  6987   0.471E-02    0.313E-01
DAV:  51    -0.220239663999E+03    0.16404E-02   -0.38012E-04 10338   0.177E-01    0.331E-01
DAV:  52    -0.220239175326E+03    0.48867E-03   -0.13764E-04  9408   0.774E-02    0.301E-01
DAV:  53    -0.220239537854E+03   -0.36253E-03   -0.35663E-05  7329   0.500E-02    0.297E-01
DAV:  54    -0.220240139448E+03   -0.60159E-03   -0.60332E-05  7437   0.679E-02    0.284E-01
DAV:  55    -0.220239867370E+03    0.27208E-03   -0.18127E-05  6711   0.414E-02    0.289E-01
DAV:  56    -0.220239820761E+03    0.46609E-04   -0.20339E-06  3990   0.118E-02    0.291E-01
DAV:  57    -0.220240899803E+03   -0.10790E-02   -0.37064E-04 11127   0.183E-01    0.187E-01
DAV:  58    -0.220240192252E+03    0.70755E-03   -0.12527E-04  9543   0.936E-02    0.192E-01
DAV:  59    -0.220241135838E+03   -0.94359E-03   -0.15189E-04  9213   0.118E-01    0.190E-01
DAV:  60    -0.220241391001E+03   -0.25516E-03   -0.41057E-05  7734   0.365E-02    0.190E-01
DAV:  61    -0.220242746167E+03   -0.13552E-02   -0.29092E-04 10182   0.142E-01    0.189E-01
DAV:  62    -0.220245062973E+03   -0.23168E-02   -0.95158E-04 10599   0.244E-01    0.189E-01
DAV:  63    -0.220244568836E+03    0.49414E-03   -0.21958E-04  9129   0.103E-01    0.185E-01
DAV:  64    -0.220244570491E+03   -0.16552E-05   -0.80330E-06  6249   0.169E-02
   1 F= -.22024457E+03 E0= -.22024457E+03  d E =-.730349E-33  mag=     2.0000

Ce3CuSi4S12F2, as DFT relaxed it:
P1; a 5.827, b 6.646, c 12.456, α 94.7, β 99.8, γ 94.5
Ce 0.679 0.752 0.939
Ce 0.290 0.259 0.051
Ce 0.456 0.346 0.490
Si 0.859 0.478 0.231
Si 0.201 0.048 0.743
Si 0.115 0.518 0.693
Si 0.795 0.975 0.282
Cu 0.000 0.805 0.479
S 0.967 0.481 0.525
S 0.529 0.453 0.271
S 0.493 0.106 0.868
S 0.657 0.974 0.426
S 0.289 0.009 0.588
S 0.839 0.426 0.061
S 0.062 0.230 0.285
S 0.964 0.273 0.770
S 0.992 0.779 0.770
S 0.063 0.758 0.293
S 0.549 0.928 0.138
S 0.477 0.546 0.708
F 0.010 0.985 0.002
F 0.350 0.553 0.967
Ce has 7 S/F at 2.32–3.28 Å; Cu has 4 S at 2.25–2.40 Å; Si has 4 S at 2.07–2.21 Å.

The relaxation of Ce3CuSi4S12F2 on the coarser k-mesh, printed by the script:
step   energy/eV  volume/Å³  force/(eV/Å)  pressure/GPa  cycles
   1  -271.29741    465.549        0.2807         0.777       5
   2  -271.30646    474.914        0.2683        -0.205      18
   3  -271.32496    472.321        0.1493        -0.026      30
   4  -271.32142    469.927        0.1856         0.228      19
   5  -271.33535    471.683        0.0244          0.05      17

VASP's OSZICAR for Ce3CuSi4S12F2, on the final 4×4×2 k-mesh:
       N       E                     dE             d eps       ncg     rms          rms(c)
DAV:   1    -0.271430338546E+03   -0.27143E+03   -0.82081E-05  9830   0.373E-02    0.145E-02
DAV:   2    -0.271430338310E+03    0.23537E-06   -0.51168E-06  7840   0.161E-02    0.119E-02
DAV:   3    -0.271430337912E+03    0.39865E-06   -0.39259E-06  6542   0.205E-02    0.698E-03
DAV:   4    -0.271430338343E+03   -0.43094E-06   -0.22465E-06  5568   0.941E-03    0.665E-03
DAV:   5    -0.271430338596E+03   -0.25287E-06   -0.12668E-06  5404   0.911E-03
   1 F= -.27143034E+03 E0= -.27143034E+03  d E =-.311682E-13  mag=     3.0000

The lowest states of the two searches for Ce4Cu2Si5S16F2, in the potential:
group  atoms  Å³/atom  meV/atom
P1        58    21.77       0.0
P1        58    21.91       0.3
P1        58    21.64       1.4
P1        58    25.62       3.6
P1        58    21.86       5.4
P1        58    25.54       5.8
P1        58    24.28       5.9
P1        58    23.37       6.5
P1        58    25.73       7.0
P1        58    25.50       8.1
P1        58    23.39       8.8
P1        58    24.82       9.0

The lowest of them:
P1; a 8.246, b 11.681, c 14.744, α 112.8, β 96.9, γ 99.8
Ce 0.539 0.309 0.653
Ce 0.539 0.567 0.398
Ce 0.698 0.198 0.335
Ce 0.465 0.110 0.830
Ce 0.593 0.696 0.054
Ce 0.206 0.295 0.126
Ce 0.203 0.771 0.866
Ce 0.222 0.919 0.273
Si 0.011 0.470 0.330
Si 0.781 0.583 0.631
Si 0.134 0.107 0.507
Si 0.670 0.021 0.555
Si 0.865 0.875 0.368
Si 0.905 0.975 0.067
Si 0.825 0.418 0.899
Si 0.716 0.385 0.103
Si 0.534 0.728 0.672
Si 0.122 0.065 0.901
Cu 0.076 0.597 0.537
Cu 0.068 0.286 0.790
Cu 0.090 0.691 0.035
Cu 0.256 0.268 0.357
S 0.323 0.044 0.993
S 0.111 0.931 0.759
S 0.049 0.362 0.413
S 0.753 0.749 0.609
S 0.085 0.906 0.477
S 0.946 0.061 0.371
S 0.454 0.025 0.615
S 0.456 0.306 0.273
S 0.022 0.571 0.674
S 0.878 0.750 0.226
S 0.780 0.228 0.794
S 0.349 0.674 0.545
S 0.636 0.418 0.506
S 0.844 0.311 0.197
S 0.611 0.596 0.734
S 0.623 0.851 0.411
S 0.343 0.160 0.450
S 0.924 0.462 0.055
S 0.541 0.490 0.149
S 0.040 0.514 0.872
S 0.579 0.446 0.884
S 0.213 0.542 0.279
S 0.895 0.612 0.409
S 0.182 0.252 0.652
S 0.755 0.188 0.538
S 0.124 0.077 0.179
S 0.516 0.870 0.808
S 0.321 0.722 0.142
S 0.221 0.254 0.916
S 0.684 0.975 0.122
S 0.909 0.084 0.974
S 0.909 0.784 0.975
F 0.413 0.700 0.924
F 0.494 0.020 0.286
F 0.819 0.001 0.621
F 0.623 0.251 0.006
Ce has 6 to 8 S/F at 2.24–3.29 Å (uncounted ones from 3.19); Cu has 3 or 4 S at 2.19–2.65 Å; Si has 4 S/F at 1.58–2.21 Å.

The lowest states of the two searches for Ce2CuSi4S11F, in the potential:
group  atoms  Å³/atom  meV/atom
P1        19    21.38       0.0
P1        19    21.39       1.3
P1        19    21.43       5.9
P1        19    21.77       6.4
P1        19    22.47       6.6
P1        38    21.37       7.6
P1        38    21.50       9.5
P1        38    22.35      13.3
P1        38    22.12      15.6
P1        19    22.62      15.6
P1        38    22.40      15.7
P1        38    22.59      22.0

The lowest of them:
P1; a 6.750, b 7.032, c 8.924, α 91.4, β 106.4, γ 90.9
Ce 0.720 0.251 0.496
Ce 0.250 0.756 0.510
Si 0.224 0.175 0.737
Si 0.754 0.823 0.235
Si 0.166 0.413 0.081
Si 0.797 0.592 0.902
Cu 0.211 0.958 0.126
S 0.997 0.023 0.288
S 0.848 0.323 0.008
S 0.483 0.072 0.678
S 0.338 0.207 0.993
S 0.988 0.965 0.673
S 0.117 0.686 0.970
S 0.519 0.917 0.327
S 0.605 0.765 0.998
S 0.329 0.435 0.317
S 0.638 0.581 0.664
S 0.102 0.431 0.642
F 0.856 0.632 0.325
Ce has 6 or 8 S/F at 2.81–3.00 Å; Cu has 4 S at 2.31–2.42 Å; Si has 4 S/F at 1.64–2.20 Å.

The lowest states of the two searches for Ce3CuSi5S14F2, in the potential:
group  atoms  Å³/atom  meV/atom
P1        50    21.59       0.0
P1        50    21.60       0.1
P1        50    21.31       2.0
P1        50    21.82       6.4
P1        50    21.11       8.5
P1        25    20.98      10.2
P1        25    23.03      11.0
P1        50    22.92      11.6
P1        25    22.83      12.4
P1        50    23.44      12.7
P1        25    21.32      17.8
P1        50    22.94      19.8

The lowest of them:
P1; a 8.072, b 10.230, c 13.970, α 71.8, β 80.1, γ 86.4
Ce 0.213 0.880 0.489
Ce 0.025 0.439 0.829
Ce 0.290 0.121 0.702
Ce 0.788 0.372 0.490
Ce 0.718 0.806 0.863
Ce 0.630 0.612 0.670
Si 0.428 0.539 0.108
Si 0.303 0.708 0.289
Si 0.713 0.720 0.173
Si 0.273 0.486 0.542
Si 0.293 0.666 0.867
Si 0.912 0.057 0.089
Si 0.816 0.197 0.293
Si 0.216 0.213 0.175
Si 0.735 0.977 0.541
Si 0.769 0.151 0.839
Cu 0.328 0.301 0.364
Cu 0.786 0.823 0.348
S 0.806 0.217 0.973
S 0.413 0.351 0.076
S 0.424 0.824 0.746
S 0.874 0.836 0.641
S 0.118 0.603 0.620
S 0.175 0.087 0.080
S 0.371 0.483 0.839
S 0.593 0.863 0.482
S 0.318 0.116 0.306
S 0.484 0.837 0.175
S 0.262 0.527 0.246
S 0.424 0.635 0.421
S 0.098 0.822 0.326
S 0.032 0.662 0.904
S 0.372 0.721 0.990
S 0.888 0.865 0.059
S 0.809 0.340 0.722
S 0.467 0.392 0.624
S 0.624 0.122 0.605
S 0.695 0.573 0.090
S 0.958 0.015 0.806
S 0.157 0.331 0.508
S 0.811 0.627 0.303
S 0.994 0.336 0.187
S 0.746 0.044 0.230
S 0.934 0.095 0.427
S 0.625 0.315 0.340
S 0.536 0.056 0.875
F 0.231 0.021 0.583
F 0.750 0.590 0.819
F 0.789 0.568 0.530
F 0.175 0.257 0.798
Ce has 7 or 8 S/F at 2.25–3.29 Å (uncounted ones from 3.24); Cu has 4 S at 2.27–2.48 Å; Si has 4 S at 2.04–2.25 Å.

The lowest states of the two searches for Ce3Cu2Si4S13F, in the potential:
group  atoms  Å³/atom  meV/atom
P1        23    21.08       0.0
P1        23    21.77       3.6
P1        46    21.03       6.4
P1        46    21.23       7.0
P1        23    20.82       7.5
P1        46    21.01       9.1
P1        23    21.67      16.7
P1        23    21.63      16.9
P1        23    21.37      18.6
P1        23    21.34      18.8
P1        23    21.80      20.6
P1        23    21.45      22.4

The lowest of them:
P1; a 6.587, b 8.969, c 9.485, α 103.7, β 104.5, γ 108.0
Ce 0.957 0.118 0.435
Ce 0.498 0.569 0.339
Ce 0.707 0.386 0.805
Si 0.947 0.730 0.170
Si 0.076 0.559 0.610
Si 0.360 0.126 0.219
Si 0.502 0.962 0.693
Cu 0.409 0.764 0.014
Cu 0.980 0.941 0.763
S 0.820 0.117 0.860
S 0.832 0.654 0.665
S 0.587 0.041 0.152
S 0.410 0.741 0.756
S 0.010 0.959 0.117
S 0.960 0.794 0.398
S 0.080 0.377 0.715
S 0.294 0.098 0.724
S 0.128 0.598 0.082
S 0.447 0.273 0.451
S 0.532 0.901 0.471
S 0.599 0.577 0.042
S 0.025 0.444 0.377
F 0.339 0.270 0.142
Ce has 7 or 8 S/F at 2.58–3.17 Å; Cu has 3 or 4 S at 2.27–2.41 Å; Si has 4 S/F at 1.65–2.18 Å.

The lowest states of the two searches for Ce3Cu2Si5S15F, in the potential:
group  atoms  Å³/atom  meV/atom
P1        26    22.91       0.0
P1        26    22.42       1.0
P1        52    22.23       1.6
P1        26    22.93       3.9
P1        26    21.36      10.0
P1        26    21.39      11.4
P1        52    21.35      12.8
P1        52    22.14      13.0
P1        52    21.45      13.2
P1        26    21.45      13.2
P1        52    21.30      13.3
P1        52    23.37      14.5

The lowest of them:
P1; a 6.832, b 7.424, c 11.792, α 92.8, β 92.2, γ 93.6
Ce 0.377 0.094 0.854
Ce 0.268 0.590 0.497
Ce 0.502 0.713 0.129
Si 0.676 0.301 0.570
Si 0.401 0.536 0.761
Si 0.656 0.424 0.343
Si 0.952 0.984 0.024
Si 0.108 0.854 0.289
Cu 0.947 0.252 0.792
Cu 0.934 0.420 0.123
S 0.702 0.102 0.685
S 0.098 0.910 0.458
S 0.216 0.318 0.682
S 0.903 0.344 0.447
S 0.872 0.971 0.200
S 0.452 0.252 0.434
S 0.646 0.567 0.646
S 0.501 0.465 0.920
S 0.622 0.353 0.170
S 0.050 0.247 0.978
S 0.150 0.579 0.245
S 0.680 0.896 0.945
S 0.259 0.768 0.717
S 0.174 0.816 0.985
S 0.610 0.698 0.370
F 0.306 0.951 0.236
Ce has 7 or 8 S/F at 2.59–3.14 Å; Cu has 3 S at 2.25–2.33 Å; Si has 4 S/F at 1.65–2.20 Å.

The lowest states of the two searches for Ce3CuSi4S12F2, in the potential:
group  atoms  Å³/atom  meV/atom
P1        22    21.16       0.0
P1        44    21.02      11.3
P1        44    21.13      11.6
P1        44    21.03      11.8
P1        44    21.03      12.0
P1        44    21.02      12.0
P1        22    20.74      13.8
P1        22    20.48      18.7
P1        22    21.56      23.1
P1        44    21.46      25.0
P1        22    21.75      28.4
P1        44    21.19      29.1

The lowest of them:
P1; a 5.787, b 6.599, c 12.458, α 95.0, β 99.5, γ 94.2
Ce 0.685 0.749 0.939
Ce 0.293 0.260 0.052
Ce 0.455 0.348 0.490
Si 0.859 0.477 0.231
Si 0.203 0.051 0.743
Si 0.114 0.519 0.693
Si 0.794 0.974 0.281
Cu 0.996 0.808 0.482
S 0.969 0.475 0.525
S 0.527 0.455 0.272
S 0.493 0.105 0.869
S 0.651 0.974 0.423
S 0.298 0.010 0.589
S 0.835 0.420 0.061
S 0.063 0.229 0.285
S 0.964 0.277 0.771
S 0.981 0.784 0.765
S 0.065 0.758 0.292
S 0.550 0.927 0.137
S 0.477 0.547 0.709
F 0.014 0.980 0.003
F 0.353 0.554 0.968
Ce has 7 S/F at 2.32–3.22 Å; Cu has 4 S at 2.28–2.46 Å; Si has 4 S at 2.06–2.20 Å.
